# Thermal expansion and heat capacity: Tl2GaRhF6, polymorph S6

The nominal charges in Tl2GaRhF6 are Tl +1, Ga +1, Rh +3 and F -1.

Thermal expansion and heat capacity of polymorph S6, from harmonic phonons in the learned potential
| At 300 K | Value | Error bar | The bar covers |
| --- | --- | --- | --- |
| Volume expansion, first order (10⁻⁶/K) | 59.3 | ±13.7 | supercell, mesh and strain; the two theories |
| Volume expansion, quasi-harmonic over volume (10⁻⁶/K) | 72.9 | ±13.8 | the two theories; the fit's range |
| Grüneisen parameter, αBV/Cv | 1.13 | ±0.26 | supercell, mesh and strain; the two theories |
| Cp (J/(K mol of atoms)) | 22.27 | ±0.18 | supercell, mesh and strain; the expansion's bar |
| Vibrational entropy (J/(K mol of atoms)) | 32.46 | ±0.01 | supercell, mesh and strain |
| Static bulk modulus (GPa) | 43.3 | ±0.1 | supercell, mesh and strain |
| Bulk modulus, quasi-harmonic over volume (GPa) | 38.5 | ±0.7 | the fit's range |
| Cp (J/(g K)) | 0.320 | ±0.003 | supercell, mesh and strain; the expansion's bar |
| Debye temperature of the hot limit, from the mean square frequency (K) | 528 | not calculated | nothing |

Linear expansion of S6 at 300 K, to first order (10⁻⁶/K)
| Run | Along a | Along b | Along c | Least principal value | Middle | Greatest |
| --- | --- | --- | --- | --- | --- | --- |
| Main | 27.7 | 31.5 | 2.7 | −10.3 | 24.4 | 45.2 |
| Repeated with other settings | 27.8 | 29.4 | 5.6 | −15.7 | 29.1 | 47.7 |

Against temperature
| T (K) | Volume expansion, first order (10⁻⁶/K) | Volume expansion, quasi-harmonic over volume (10⁻⁶/K) | Cp, first order (J/(g K)) | Bulk modulus, quasi-harmonic over volume (GPa) |
| --- | --- | --- | --- | --- |
| 100 | 45.8 | 53.4 | 0.186 | 41.4 |
| 200 | 55.5 | 66.1 | 0.279 | 40.0 |
| 300 | 59.3 | 72.9 | 0.320 | 38.5 |
| 400 | 61.0 | 77.9 | 0.341 | 37.0 |
| 600 | 62.4 | 86.9 | 0.361 | 33.9 |

Sources of the error bar on the first-order volume expansion of S6, added in quadrature
| Source | Arithmetic | Change (10⁻⁶/K) |
| --- | --- | --- |
| supercell, mesh and strain | 61.11 − 59.30 | 1.81 |
| the two theories | 72.88 − 59.30 | 13.58 |

Limits and warnings
No bar covers anharmonicity beyond the quasi-harmonic level or the functional's error.
In S6 54% of the rms force at 600 K isn't harmonic, so its values at that temperature and above are rough.
For Tl in S6 50% of the rms force isn't harmonic at 300 K, so that element's motion is rough from there.
No separate long-range electric term is added to the phonons, so the splitting of longitudinal from transverse optical modes is missing at Γ and rough near it.
Values above room temperature assume that the phase survives.

Wall time and hardware
The relaxation and the phonons at rest, under strain and at each volume, with their tests, in the learned potential, for S6 (40 atoms in the cell): 127 s on one H100 and 20 CPU cores, both shared with up to five other calculations.
